# Thermal conductivity of the lattice: RbMgAuBr4, polymorph S2

The nominal charges in RbMgAuBr4 are Rb +1, Mg +2, Au +1 and Br -1.

Thermal conductivity of the lattice of polymorph S2, from three-phonon and isotope scattering in the learned potential (phono3py, relaxation times, with the terms between branches)
| T (K) | Mean over directions (W/(m K)) | Share from coherence between branches |
| --- | --- | --- |
| 100 | 0.340 | 44% |
| 200 | 0.289 | 66% |
| 300 | 0.272 | 76% |
| 600 | 0.253 | 87% |
| 900 | 0.245 | 91% |

At 300 K, in W/(m K)
| Mean | Error bar | Along a | Along b | Along c | Mean with 30 nm grains |
| --- | --- | --- | --- | --- | --- |
| 0.27 | ±0.03 | 0.299 | 0.241 | 0.262 | 0.265 |

Sources of the error bar of S2, added in quadrature
| Source | Arithmetic | Change (W/(m K)) |
| --- | --- | --- |
| Mesh, carried on to an endless one | (0.272 − 0.264)/(∛(63/30) − 1) | 0.029 |
| Range of the constants | 0.264 − 0.264 | 0.000 |

Diffusivity κ/C and effusivity √(κC) of S2, from the mean conductivity and the harmonic heat capacity
| T (K) | κ (W/(m K)) | C (MJ/(m³ K)) | Diffusivity (mm²/s) | Effusivity (W √s/(m² K)) |
| --- | --- | --- | --- | --- |
| 100 | 0.340 | 1.10 | 0.308 | 610 |
| 300 | 0.272 | 1.36 | 0.200 | 610 |
| 600 | 0.253 | 1.39 | 0.182 | 590 |

The modes of S2 at 300 K, with medians weighted by the heat carried as particles
| Median frequency (THz) | Speed (km/s) | Lifetime (ps) | Mean free path (nm) |
| --- | --- | --- | --- |
| 0.8 | 0.61 | 2.7 | 1.1 |

Anharmonicity of S2
| T (K) | Width ÷ frequency, capped at 100%, mean by heat capacity | Heat capacity in overdamped modes | Anharmonic share of the rms force |
| --- | --- | --- | --- |
| 100 | 2.1% | 0.0% | 20% |
| 300 | 6.4% | 0.0% | 36% |
| 600 | 12.8% | 0.0% | 49% |

Limits and warnings
The bar is the mean's alone, and covers the mesh and the range of the third-order constants, but those constants weren't tested against DFT for S2. It doesn't cover the harmonic supercell's size, four-phonon scattering, the shift of frequencies with temperature or defects, which may matter more.
In S2 49% of the rms force at 600 K isn't harmonic, so its values at that temperature and above are rough.
For Rb in S2 53% of the rms force isn't harmonic at 300 K, so that element's motion is rough from there.
No separate long-range electric term is added to the phonons, so the splitting of longitudinal from transverse optical modes is missing at Γ and rough near it.
The values are for a perfect crystal, and assume that the phase survives at each temperature.

Wall time and hardware
The test of anharmonicity, the third-order constants and phono3py's three runs, in the learned potential, for S2 (56 atoms in the cell): 1,338 s on one H100 and 20 CPU cores, both shared with up to five other calculations.


The mesh misses the longest sound waves, which its part of the bar doesn't cover. In other structures that left the conductivity
  too low as a rule, most of all when cold. The Lorentzian lines also overstate the terms between branches, by up to 4% of the
  mean at 300 K in a rough test with damped oscillators, and by more when hot.